# The study of a defect in HSE06 for F3-1: Sr5Ti9Hg3PbO27

Its self-consistent runs, the preliminary ones and those for corrections included. Energies and band edges depend on the cutoff and k-points, and different programs and functionals share no zero. A gap that is reported also takes in k-points off these meshes
| Program | Functional | Cutoff (eV) | Cell | Å³/atom | k-points | Energy (eV) | Band edges on its mesh (eV) | Pressure (GPa) | Largest force (eV/Å) |
| --- | --- | --- | --- | --- | --- | --- | --- | --- | --- |
| Our DFT code | r2scan+rvv10 | 500 | Sr5Pb1Hg3Ti9O27 | 11.768 | 13 | −109097.49494 | 10.3374 12.5816 | −0.051 | 0.0620 |
| Our DFT code | r2scan+rvv10 | 500 | Sr5Pb1Hg3Ti9O27 | 11.748 | 13 | −109097.49770 | 10.3737 12.5984 | −0.001 | 0.0067 |
| Our DFT code | r2scan+rvv10 | 500 | Sr5Pb1Hg3Ti9O27 | 11.748 | 42 | −109097.49777 | 10.3674 12.5802 | −0.001 | 0.0070 |
| Our DFT code | r2scan (the frozen core as stored) | 500 | Sr5Pb1Hg3Ti9O27 | 11.748 | 13 | −109130.49159 | 10.3846 12.6252 | 1.547 | 0.0280 |
| Our DFT code | r2scan (the frozen core as stored) | 500 | Sr5Pb1Hg3Ti9O27 | 11.748 | 42 | −109130.49166 | 10.3783 12.6066 | 1.547 | 0.0278 |
| Our DFT code | r2scan (the frozen core as stored) | 500 | Sr5Pb1Hg3Ti9O27 | 11.748 | 42 | −109130.49166 | 10.3783 12.6066 |  |  |
| Our DFT code | hse06 (the frozen core as stored) | 500 | Sr5Pb1Hg3Ti9O27 | 11.748 | 6 | −108953.38007 | 9.8912 12.9966 |  |  |
| Our DFT code | r2scan (the frozen core as stored) | 500 | Sr5Pb1Hg3Ti9O27 | 11.748 | 22 | −109130.49159 | 10.3846 12.6252 | 1.547 | 0.0279 |
| VASP | r2scan | 420 | Sr5Pb1Hg3Ti9O27 | 11.748 | 22 | −687.14435 |  | 0.180 | 0.1473 |
| VASP | r2scan+rvv10 | 420 | Sr5Pb1Hg3Ti9O27 | 11.748 | 22 | −678.79536 |  | −1.268 | 0.1669 |
| Our DFT code | r2scan | 500 | Sr5Pb1Hg3Ti9O27 | 11.748 | 13 | −109130.49726 | 10.3872 12.6283 | 1.592 | 0.0261 |
| Our DFT code | r2scan | 500 | Sr5Pb1Hg3Ti9O27 | 11.748 | 42 | −109130.49733 | 10.3808 12.6097 | 1.592 | 0.0260 |
| Our DFT code | r2scan | 500 | Sr5Pb1Hg3Ti9O27 | 11.748 | 13 | −109130.49726 | 10.3872 12.6283 |  |  |
| Our DFT code | r2scan | 500 | Sr5Pb1Hg3Ti9O27 | 11.748 | 22 | −109130.49723 | 10.3573 12.6097 |  |  |

Its other runs
| Program | Run | Functional | Cutoff or basis | Atoms | k-mesh | Charge | Energy (eV) | Levels round the gap (eV) |
| --- | --- | --- | --- | --- | --- | --- | --- | --- |
| VASP | supercell | pbesol | 300 eV | 90 | one point |  | −702.17838 | 3.425 3.580 5.647 5.760 |
| VASP | supercell | pbesol | 300 eV | 89 | one point | +2 | −704.11904 | 3.367 3.444 5.507 5.645 |
| VASP | supercell | pbesol | 300 eV | 89 | one point | +2 | −703.67065 | 3.394 3.484 5.525 5.670 |
| VASP | supercell | pbesol | 300 eV | 89 | one point | +2 | −703.94866 | 3.421 3.513 5.585 5.705 |
| VASP | supercell | pbesol | 300 eV | 89 | one point |  | −694.18568 | 3.458 3.934 5.602 5.751 |
| VASP | supercell | pbesol | 300 eV | 89 | one point |  | −694.18730 | 3.455 3.947 5.602 5.749 |
| VASP | supercell | pbesol | 300 eV | 89 | one point |  | −694.18606 | 3.455 3.947 5.602 5.749 |
| VASP | supercell | pbesol | 300 eV | 89 | one point | +1 | −698.95205 | 3.385 4.818 5.578 5.657; 3.347 3.399 5.032 5.595 |
| VASP | supercell | pbesol | 300 eV | 89 | one point | +1 | −698.54688 | 3.459 4.665 5.617 5.738; 3.365 3.468 4.887 5.625 |
| VASP | supercell | pbesol | 300 eV | 89 | one point | +1 | −698.95313 | 3.385 4.815 5.578 5.657; 3.348 3.398 5.031 5.594 |
| VASP | supercell | r2scan+rvv10 | 420 eV | 90 | one point |  | −1357.73576 | 3.090 3.238 5.659 5.761 |
| VASP | supercell | r2scan+rvv10 | 420 eV | 89 | one point | +2 | −1358.43632 | 3.013 3.104 5.498 5.680 |
| VASP | supercell | r2scan+rvv10 | 420 eV | 89 | one point |  | −1348.68398 | 3.119 3.722 5.640 5.778 |
| VASP | supercell | r2scan+rvv10 | 420 eV | 89 | one point | +1 | −1353.41243 | 3.053 4.651 5.617 5.678; 3.010 3.071 5.114 5.644 |
| VASP | supercell distorted for a carrier | pbesol | 300 eV | 89 | one point | +2 | −703.61666 | 3.387 3.433 4.784 5.620 |
| VASP | supercell distorted for a carrier | pbesol | 300 eV | 89 | one point | +2 | −703.67903 | 3.388 3.431 4.842 5.574 |
| VASP | supercell distorted for a carrier | r2scan+rvv10 | 420 eV | 89 | one point | +2 | −1357.77703 | 3.071 3.123 4.510 5.585 |
| VASP | supercell | pbesol | 300 eV | 89 | one point | +2 | −704.12277 | 3.374 3.454 5.502 5.636 |
| VASP | supercell | pbesol | 300 eV | 90 | one point |  | −702.17560 | 3.430 3.583 5.642 5.748 |
| VASP | supercell | hse06 | 420 eV | 89 | one point | +2 | −818.95238 | 2.416 2.591 5.893 6.076 |
| VASP | supercell | hse06 | 420 eV | 90 | one point |  | −818.87484 | 2.525 2.723 6.051 6.157 |
| VASP | supercell | hse06 | 420 eV | 89 | one point | +1 | −813.74690 | 2.530 4.448 6.007 6.071; 2.394 2.555 5.542 6.039 |
| VASP | supercell | hse06 | 420 eV | 89 | one point |  | −808.98680 | 2.593 3.405 6.026 6.190 |
| VASP | supercell | hse06 | 420 eV | 89 | one point | +1 | −813.42478 | 2.579 4.619 6.035 6.095; 2.391 2.587 5.565 6.052 |
